# Carrier masses: CsAl3HgH12, polymorph S21

The nominal charges in CsAl3HgH12 are Cs +1, Al +3, Hg +2 and H -1.

Band edges (VASP, r²SCAN without spin–orbit coupling; interpolated by BoltzTraP2)
| State | Share that it stands for at 300 K | k-points | Valence top (eV) | Conduction bottom (eV) | Gap (eV) | Fit's miss at held-out points (meV) |
| --- | --- | --- | --- | --- | --- | --- |
| S21 | 1.00 | 346 | 0.956 | 3.468 | 2.512 | 0.1 |

Effective masses at 300 K and a net doping of 10¹⁷ per cm³, in mₑ (BoltzTraP2; the conductivity mass is the harmonic mean of three perpendicular axes; k and [u v w], a lattice direction within 8°, refer to the cell that was run, which may be oblique and unlike the conventional one, and directions in round brackets are Cartesian in its frame; ± is the largest change with a tenth of the k-points left out)
| State | Carriers | Edge's character in the run that relaxed the cell | Edge at k | Valleys there, with spin | Band's width (eV) | Conductivity mass | Lightest | Heaviest | Density-of-states mass |
| --- | --- | --- | --- | --- | --- | --- | --- | --- | --- |
| S21 | holes | Hg s 71%, H s 17% | (0, 0, 0.5) | 2 | 0.63 | 0.844 ± 0.001 | 0.29 along [1 0 0] | over 30 along [−1 0 2] | 3.2 |
| S21 | electrons | Hg p 79% | (0, 0.5, 0.5) | 2 | 1.00 | 0.864 ± 0.001 | 0.35 along [1 0 0] | 7.5 along (0.00, −0.13, 0.99) | 1.5 |

The undoped crystal, with the gap for atoms at rest widened by 1.05 eV, as the dielectric-dependent hybrid of r²SCAN widens it
| State | T (K) | Gap (eV) | N_c (per cm³) | N_v (per cm³) | Carriers of each kind (per cm³) |
| --- | --- | --- | --- | --- | --- |
| S21 | 300 | 3.57 | 4.8×10¹⁹ | 1.4×10²⁰ | 8.9×10⁻¹¹ |
| S21 | 600 | 3.57 | 1.3×10²⁰ | 3.0×10²⁰ | 2.1×10⁵ |
| S21 | 900 | 3.57 | 2.4×10²⁰ | 4.3×10²⁰ | 3.3×10¹⁰ |

The doped crystal at 300 K with one time between collisions (none for a conductivity mass over 3, and no Hall factor across an axis with such a mass)
| State | Carriers | Hall factor at 10¹⁷, for a field along the lightest, middle and heaviest axes |
| --- | --- | --- |
| S21 | electrons | none, none, 0.98 |

No mobility from the Boltzmann equation
For holes and electrons: It would need the static permittivity and the elastic constants of this cell from DFT.

Wall time and hardware
VASP, r²SCAN, the density and the bands at 346 k-points, with their fit; 34 atoms; 1846 s on 16 CPUs (AMD EPYC)
BoltzTraP2, four fits of the bands with their transport sums; 34 atoms; 9 s on 4 CPUs (AMD EPYC)
BoltzTraP2, one fit with the sums for the Hall factor; 34 atoms; 5 s on 16 CPUs (AMD EPYC)
